# Excerpts of the magnetic runs: K4CrIr2O8 (part 4 of 4)

These runs are our DFT code's, and start from VASP's structure. Unless another functional is named they are based on r²SCAN, with a Hubbard U where the polymorph has one.

The nominal charges in K4CrIr2O8 are K +1, Cr +4, Ir +4 and O -2.

Our DFT code, HSE06, polymorph S7, the lowest order, run in supercell 101/011/002
Crystal: 60 atoms, lattice volume = 1082.731 Å³
Magnetization: 0.0000 μB (264.0000 up, 264.0000 down)
Absolute magnetization: 8.7365 μB (∫|ρ↑−ρ↓|, with the PAW one-centre terms)
E sigma→0 (E₀):  -151772.315516 eV

Our DFT code, HSE06, polymorph S7, a rival (uuuu in 100/010/001), run in supercell 101/011/002
Crystal: 60 atoms, lattice volume = 1082.731 Å³
Magnetization: 8.0000 μB (268.0000 up, 260.0000 down)
Absolute magnetization: 8.7424 μB (∫|ρ↑−ρ↓|, with the PAW one-centre terms)
E sigma→0 (E₀):  -151772.313023 eV

That rival above the lowest order, polymorph S7. It is the closest among the orders that fit one supercell with the lowest, kept their moments before the hybrid and differ from it in the fitted pairs' alignments. The hybrid's difference is rounded to a hundredth of a meV
functional  meV a primitive cell
r²SCAN+U    0.732
HSE06       1.250
other orders that lie below that rival in r²SCAN+U and weren't run in HSE06: 1, the nearest within 0.008 meV of the lowest

Classical Monte Carlo on the fitted couplings, without anisotropy, polymorph S7. Those that aren't determined keep the damped fit's own values. The order parameter m is the root of the spins' share in their strongest wavevector, and the other columns are the largest cell's. χ is from the net moment's mean square with nothing subtracted, so in a cell with a net moment it grows with the cell
T (K)  m, 576 spins  m, 1536 spins  m, 4608 spins  C (k_B a spin)  χ (μB/T a spin)  net moment / saturation  wavevector
2.95   0.893         0.888          0.879          0.95            0.00613          0.008                    0.5 0.5 0.5
3.91   0.858         0.843          0.843          0.96            0.00673          0.010                    0.5 0.5 0.5
5      0.811         0.776          0.795          0.95            0.00639          0.011                    0.5 0.5 0.5
6.42   0.728         0.728          0.699          1.07            0.00696          0.013                    0.5 0.5 0.5
8.52   0.628         0.581          0.550          1.16            0.00711          0.015                    0.5 0.5 0.5
10.5   0.402         0.378          0.206          1.24            0.00813          0.018                    0.5 0.5 0.375
14     0.246         0.172          0.111          0.79            0.00641          0.018                    0.417 0.583 0.625
18.5   0.205         0.140          0.087          0.82            0.0051           0.019                    0.5 0.5 0.375
22.9   0.193         0.125          0.077          0.71            0.00466          0.020                    0.5 0.5 0.25

Peaks in that Monte Carlo, polymorph S7
spins  peak of m's variance (K)  maximum of smoothed C (K)  its height (k_B a spin)
576    10.3                      9.14                       1.27
1536   10.65                     10.5                       1.41
4608   9.67                      9.14                       1.46
peak of m's variance for 8 sets of couplings drawn from the fit's errors, each cooled through half as many temperatures, 576 spins (K): 6.85, 7.75, 3.31, 10.1, 2.88, 2.9, 12.48, 4.35
their standard deviation (K): 3.61
m at the lowest temperature (1.8 K), from the smallest cell to the largest: 0.937, 0.934, 0.931
the largest cell's strongest wavevector at the 26 temperatures below the peak: 0.5 0.5 0.5 at 26
its highest m there: 0.931

The lowest order after its own relaxation in r²SCAN+U+D4, polymorph S7. A supercell has its own k-mesh, so this energy doesn't compare with the primitive cell's
state         atoms  volume (Å³ an atom)  space group  E (eV)         gap (eV)  moments (μB)
lowest order  60     18.046               P1           -151960.83719  1.404     O |m| 0.00 to 0.20 Cr +0.00,+0.00,-0.00,-0.00 Ir +0.43,-0.51,-0.45,+0.50,-0.43,+0.51,+0.45,-0.50



Our DFT code, the lowest of the runs with spin–orbit coupling, polymorph S7. Fully relativistic potentials give this energy a zero of its own.
  R²SCAN+U gives a shell that isn't half full too little orbital moment, in an f shell by several times, so its orbital and total
  moments here are unreliable
Magnetization: |M| = 0.0000 μB,  M = (-0.0000, -0.0000, +0.0000) μB
E sigma→0 (E₀):  -151746.103345 eV
--- Hubbard shell moments (per corrected site; Tr N in electrons; μ in μ_B) ---
  shell 0 (Cr): Tr N=4.3519  μ_S=(+0.0001, +0.0001, +0.0001)  μ_L=(-0.0001, -0.0000, +0.0000)  μ=(+0.0001, +0.0001, +0.0002)
  shell 1 (Cr): Tr N=4.3523  μ_S=(-0.0000, +0.0001, +0.0000)  μ_L=(+0.0000, -0.0000, +0.0001)  μ=(-0.0000, +0.0001, +0.0001)
  shell 2 (Ir): Tr N=7.3212  μ_S=(+0.5432, -0.0520, +0.4260)  μ_L=(+0.1821, -0.0132, +0.2099)  μ=(+0.7253, -0.0653, +0.6359)
  shell 3 (Ir): Tr N=7.2328  μ_S=(-0.6252, +0.0682, -0.4916)  μ_L=(-0.2730, +0.0487, -0.2649)  μ=(-0.8982, +0.1168, -0.7564)
  shell 4 (Ir): Tr N=7.3120  μ_S=(-0.4852, +0.0458, -0.3314)  μ_L=(-0.1081, -0.0105, -0.0663)  μ=(-0.5933, +0.0353, -0.3977)
  (the other shells' lines are left out)



Our DFT code, high-frequency dielectric tensor by linear response in HSE06, polymorph S7, and the hybrid's share of exact exchange
  6.775    0.032    0.021
  0.032    2.550   -0.004
  0.021   -0.004    2.718
3 / trace = 3 / 12.043 = 0.249
Our DFT code warned that the k-mesh looks too coarse for this response.


The lowest order's own cell after that relaxation, and its moments over 0.3 μB, polymorph S7
a =   0.1190   9.4651  -0.0686  (Å; length 9.466)
b =  10.7015   0.1369  -0.0069  (Å; length 10.702)
c =  -3.3578  -4.6986 -10.4758  (Å; length 11.962)
element  fractional position   moment (μB)
Ir       0.7667 0.9747 0.0355  +0.43
Ir       0.2805 0.7469 0.0232  -0.50
Ir       0.2647 0.9713 0.0258  -0.45
Ir       0.7499 0.7520 0.0377  +0.48
Ir       0.2667 0.4747 0.0355  -0.43
Ir       0.7805 0.2469 0.0232  +0.50
Ir       0.7647 0.4713 0.0258  +0.45
Ir       0.2499 0.2520 0.0377  -0.48

Starting structure, polymorph S8, as r²SCAN+rVV10 relaxed it
atoms  volume (Å³ an atom)
60     17.877

Our DFT code, linear response in r²SCAN+U, polymorph S8, in a first state, with U in = Cr 4.0 eV, Ir 4.0 eV, cell repeated 1×1×1
Crystal: 60 atoms, lattice volume = 1072.648 Å³
Cr (atom 48 and its equivalents): n₀ = 4.3666, χ₀ = -0.5753 eV⁻¹, χ = -0.1397 eV⁻¹, U = 5.420 eV
Cr (atom 49 and its equivalents): n₀ = 4.3684, χ₀ = -0.5746 eV⁻¹, χ = -0.1395 eV⁻¹, U = 5.427 eV
Cr (atom 50 and its equivalents): n₀ = 4.3672, χ₀ = -0.5750 eV⁻¹, χ = -0.1397 eV⁻¹, U = 5.417 eV
Cr (atom 51 and its equivalents): n₀ = 4.3655, χ₀ = -0.5756 eV⁻¹, χ = -0.1396 eV⁻¹, U = 5.429 eV
Ir (atom 52 and its equivalents): n₀ = 7.3346, χ₀ = -0.4140 eV⁻¹, χ = -0.1638 eV⁻¹, U = 3.604 eV
Ir (atom 53 and its equivalents): n₀ = 7.2733, χ₀ = -0.3812 eV⁻¹, χ = -0.1596 eV⁻¹, U = 3.545 eV
Ir (atom 54 and its equivalents): n₀ = 7.3346, χ₀ = -0.4140 eV⁻¹, χ = -0.1638 eV⁻¹, U = 3.604 eV
Ir (atom 55 and its equivalents): n₀ = 7.2733, χ₀ = -0.3812 eV⁻¹, χ = -0.1596 eV⁻¹, U = 3.546 eV
(the other sites' lines are left out, though they count in each element's mean)

Our DFT code, linear response in r²SCAN+U, polymorph S8, in the lowest state of the search below, with U in = Cr 5.42 eV, Ir 3.59 eV, cell repeated 1×1×1
Crystal: 60 atoms, lattice volume = 1072.648 Å³
Cr (atom 48 and its equivalents): n₀ = 4.3520, χ₀ = -0.5753 eV⁻¹, χ = -0.1397 eV⁻¹, U = 5.421 eV
Cr (atom 49 and its equivalents): n₀ = 4.3538, χ₀ = -0.5746 eV⁻¹, χ = -0.1396 eV⁻¹, U = 5.423 eV
Cr (atom 50 and its equivalents): n₀ = 4.3527, χ₀ = -0.5750 eV⁻¹, χ = -0.1397 eV⁻¹, U = 5.420 eV
Cr (atom 51 and its equivalents): n₀ = 4.3509, χ₀ = -0.5756 eV⁻¹, χ = -0.1397 eV⁻¹, U = 5.419 eV
Ir (atom 52 and its equivalents): n₀ = 7.3378, χ₀ = -0.4336 eV⁻¹, χ = -0.1665 eV⁻¹, U = 3.610 eV
Ir (atom 53 and its equivalents): n₀ = 7.2788, χ₀ = -0.4038 eV⁻¹, χ = -0.1637 eV⁻¹, U = 3.533 eV
Ir (atom 54 and its equivalents): n₀ = 7.3378, χ₀ = -0.4336 eV⁻¹, χ = -0.1665 eV⁻¹, U = 3.610 eV
Ir (atom 55 and its equivalents): n₀ = 7.2788, χ₀ = -0.4038 eV⁻¹, χ = -0.1637 eV⁻¹, U = 3.533 eV
(the other sites' lines are left out, though they count in each element's mean)

U by element, polymorph S8. The U used comes from the state before the last search, as the mean over that element's sites, and the last column is how far it moves when recalculated in that search's lowest state
element  U used (eV)  from             change (eV)
Cr       5.42         linear response  0.0
Ir       3.59         linear response  -0.03

Occupation-matrix control in r²SCAN+U, polymorph S8, Cr with 2 electrons: 12 of 12 starts converged, and the lowest 12 end within 1 meV an ion of each other
above lowest (eV an ion)  gap (eV)  moments (μB)
0.0000                    0.93      O |m| 0.00 to 0.18 Cr |m| 0.00 to 0.00 Ir |m| 0.36 to 0.57

Occupation-matrix control in r²SCAN+U, polymorph S8, Ir with 5 electrons: 5 of 5 starts converged (the shell has 1 high-spin filling), and the lowest 5 are listed
start                        above lowest (eV an ion)  gap (eV)  moments (μB)
↑ z2 xz yz xy, ↓ yz          0.0000                    1.17      O |m| 0.00 to 0.17 Cr |m| 0.00 to 0.00 Ir |m| 0.42 to 0.52
↑ xz yz xy, ↓ xz yz          0.0000                    1.17      O |m| 0.00 to 0.17 Cr |m| 0.00 to 0.00 Ir |m| 0.42 to 0.52
↑ xz yz xy, ↓ yz xy          0.0000                    1.17      O |m| 0.00 to 0.17 Cr |m| 0.00 to 0.00 Ir |m| 0.42 to 0.52
↑ z2 xz yz x2-y2 xy, ↓ none  0.0657                    0.25      O |m| 0.00 to 0.23 Cr |m| 0.00 to 0.00 Ir |m| 0.14 to 0.71
↑ z2 xz yz xy, ↓ xz          0.0815                    0.44      O |m| 0.00 to 0.20 Cr |m| 0.00 to 0.00 Ir |m| 0.44 to 0.57

U-ramping in r²SCAN+U, polymorph S8
share of U  E (eV)         gap (eV)
0           -152005.69001  0.115
0.1         -152000.62492  0.0
0.2         -151995.56518  0.0
0.4         -151985.48641  0.0
0.6         -151975.76493  0.0
0.8         -151966.38907  0.813
1           -151956.87331  1.168

The routes to the ground state at that U, polymorph S8. Each is named for its start, which the run is free to leave. The fillings tried have the nominal charge's count of electrons, or one within an electron of it. Where none of them beat the state that the search began with, an element's lowest filling is that state's
route                          E (eV)         gap (eV)  moments (μB)
lowest of all                  -151956.8734   1.167     O |m| 0.00 to 0.17 Cr -0.00,+0.00,-0.00,-0.00 Ir +0.42,+0.52,+0.42,+0.52,+0.48,+0.48,+0.48,+0.48
each element's lowest filling  -151956.87339  1.169     O |m| 0.00 to 0.17 Cr +0.00,-0.00,-0.00,-0.00 Ir +0.42,+0.52,+0.42,+0.52,+0.48,+0.48,+0.48,+0.48
Our code's search              -151956.87334  1.167     O |m| 0.00 to 0.17 Cr +0.00,+0.00,+0.00,-0.00 Ir +0.53,+0.42,+0.53,+0.42,+0.48,+0.48,+0.48,+0.48
U-ramping                      -151956.87331  1.168     O |m| 0.00 to 0.17 Cr -0.00,+0.00,+0.00,-0.00 Ir +0.53,+0.42,+0.53,+0.42,+0.48,+0.48,+0.48,+0.48

Unlike fillings after relaxation of the cell and atoms in r²SCAN+U+D4, polymorph S8. The spin orders are calculated on filling 2
state      atoms  volume (Å³ an atom)  space group  E (eV)         gap (eV)  moments (μB)
filling 1  60     18.198               P1           -151960.90605  1.341     O |m| 0.00 to 0.20 Cr +0.00,+0.00,+0.00,-0.00 Ir +0.47,+0.47,+0.48,+0.48,+0.49,+0.45,+0.51,+0.43
filling 2  60     18.198               P1           -151960.90605  1.341     O |m| 0.00 to 0.20 Cr +0.00,+0.00,+0.00,-0.00 Ir +0.47,+0.47,+0.48,+0.48,+0.49,+0.45,+0.51,+0.43

The primitive cell to which the supercells and wavevectors below refer, and its spins, polymorph S8
a =   5.4571  -4.7975  -0.0201  (Å; length 7.266)
b =   5.4186   4.7539  -0.0110  (Å; length 7.208)
c =  -1.6415   0.0262  21.0272  (Å; length 21.091)
element  fractional position   moment (μB)
Ir       0.9990 0.5144 0.7464  +0.47
Ir       0.2906 0.7789 0.7538  +0.47
Ir       0.5144 0.0008 0.7516  +0.48
Ir       0.7758 0.2918 0.7486  +0.48
Ir       0.6253 0.1243 0.2525  +0.49
Ir       0.8970 0.4035 0.2473  +0.45
Ir       0.1273 0.6198 0.2459  +0.51
Ir       0.4081 0.8935 0.2515  +0.43

Collinear spin orders in r²SCAN+U, polymorph S8: the lowest 14 of 34, each against parallel spins in its own supercell (rows of the matrix on the primitive cell)
supercell    spins             above parallel (meV a primitive cell)  gap (eV)
101/011/002  dduuuudduudddduu  -1.531                                 1.39
110/020/001  dduudduuuudduudd  -1.524                                 1.39
100/010/001  uuuudddd          -0.001                                 1.34
100/020/001  uduuduuududduuud  1.898                                  1.42
100/011/002  ddudduuuuuduuddd  5.920                                  1.48
100/010/001  udduuddu          8.595                                  1.51
100/010/001  udduduud          8.595                                  1.51
101/011/002  ududdudududuudud  9.068                                  1.50
100/011/002  uduuuudddudddduu  30.078                                 1.41
100/010/001  uuuuddud          34.435                                 1.37
101/010/002  ddduduuduuududdu  46.422                                 1.50
100/010/001  uddudddu          47.102                                 1.45
101/010/002  dduudduuuddduudd  56.137                                 1.37
101/010/002  duuuduuuuddduddu  62.598                                 1.48

The order that is called the lowest from here on, polymorph S8
dduuuudduudddduu in 101/011/002

Heisenberg fit, E = −Σ J s·s′ over pairs of unit spins within 11.0 Å, polymorph S8: 34 orders, rms energy 111.070 meV, rms miss of an order that is left out 4.017 meV
pair   distance (Å)  pairs a cell  J (meV)         error (meV)
Ir–Ir  2.43–2.44     4             20.317          0.167
Ir–Ir  3.01–3.02     4             2.299           0.187
Ir–Ir  4.64–4.81     5             -0.246          0.155
Ir–Ir  4.88–4.92     3             0.405           0.224
Ir–Ir  5.21–5.41     6             -0.070          0.129
Ir–Ir  5.44–5.63     14            -0.240          0.082
Ir–Ir  5.66–5.72     4             0.392           0.173
Ir–Ir  7.21–7.27     16            -0.045          0.039
Ir–Ir  7.87–7.87     4             not determined
Ir–Ir  8.44–8.45     4             not determined
Ir–Ir  9.14–9.27     8             not determined
Ir–Ir  9.55–9.75     15            not determined
Ir–Ir  9.77–9.96     12            not determined
Ir–Ir  10.00–10.16   5             not determined
Ir–Ir  10.47–10.67   8             not determined
Ir–Ir  10.70–10.90   21            not determined
Ir–Ir  10.91–10.98   8             not determined

Our DFT code, HSE06, polymorph S8, the lowest order, run in supercell 101/011/002
Crystal: 120 atoms, lattice volume = 2183.729 Å³
Magnetization: 0.0000 μB (528.0000 up, 528.0000 down)
Absolute magnetization: 17.4998 μB (∫|ρ↑−ρ↓|, with the PAW one-centre terms)
E sigma→0 (E₀):  -303544.132268 eV

Our DFT code, HSE06, polymorph S8, a rival (uuuuuuuu in 100/010/001), run in supercell 101/011/002
Crystal: 120 atoms, lattice volume = 2183.729 Å³
Magnetization: 16.0000 μB (536.0000 up, 520.0000 down)
Absolute magnetization: 17.5102 μB (∫|ρ↑−ρ↓|, with the PAW one-centre terms)
E sigma→0 (E₀):  -303544.127126 eV

That rival above the lowest order, polymorph S8. It is the closest among the orders that fit one supercell with the lowest, kept their moments before the hybrid and differ from it in the fitted pairs' alignments. The hybrid's difference is rounded to a hundredth of a meV
functional  meV a primitive cell
r²SCAN+U    1.531
HSE06       2.570
other orders that lie below that rival in r²SCAN+U and weren't run in HSE06: 2, the nearest within 0.006 meV of the lowest

Classical Monte Carlo on the fitted couplings, without anisotropy, polymorph S8. Those that aren't determined keep the damped fit's own values. The order parameter m is the root of the spins' share in their strongest wavevector, and the other columns are the largest cell's. χ is from the net moment's mean square with nothing subtracted, so in a cell with a net moment it grows with the cell
T (K)  m, 576 spins  m, 1024 spins  m, 3840 spins  C (k_B a spin)  χ (μB/T a spin)  net moment / saturation  wavevector
2.14   0.831         0.884          0.720          1.08            0.00798          0.009                    0.2 0.667 0
2.84   0.785         0.849          0.690          1.24            0.00736          0.010                    0.2 0.667 0
3.77   0.732         0.791          0.661          1.03            0.0092           0.012                    0.2 0.667 0
5      0.577         0.676          0.568          1.27            0.00895          0.014                    0.2 0.667 0
6.19   0.455         0.558          0.383          1.43            0.00983          0.016                    0.2 0.667 0
8.21   0.353         0.280          0.160          0.90            0.0103           0.019                    0.3 0.667 0
10.2   0.297         0.221          0.129          0.79            0.00805          0.019                    0.3 0.667 0
13.5   0.251         0.193          0.110          0.72            0.00747          0.021                    0.2 0.667 0.5

Peaks in that Monte Carlo, polymorph S8
spins  peak of m's variance (K)  maximum of smoothed C (K)  its height (k_B a spin)
576    5.71                      3.77                       1.17
1024   6.98                      5                          1.26
3840   7.0                       6.19                       1.36
peak of m's variance for 8 sets of couplings drawn from the fit's errors, each cooled through half as many temperatures, 576 spins (K): 5.52, 7.04, 3.16, 4.45, 5.89, 4.24, 8.1, 4.5
their standard deviation (K): 1.62
m at the lowest temperature (2 K), from the smallest cell to the largest: 0.849, 0.904, 0.733
the largest cell's strongest wavevector at the 20 temperatures below the peak: 0.2 0.667 0 at 20
its highest m there: 0.733

The lowest order after its own relaxation in r²SCAN+U+D4, polymorph S8. A supercell has its own k-mesh, so this energy doesn't compare with the primitive cell's
state         atoms  volume (Å³ an atom)  space group  E (eV)         gap (eV)  moments (μB)
lowest order  120    18.198               P1           -303921.81564  1.39      O |m| 0.00 to 0.20 Cr +0.00,-0.00,+0.00,-0.00,-0.00,+0.00,-0.00,+0.00 Ir |m| 0.43 to 0.51



Our DFT code, the lowest of the runs with spin–orbit coupling, polymorph S8. Fully relativistic potentials give this energy a zero of its own.
  R²SCAN+U gives a shell that isn't half full too little orbital moment, in an f shell by several times, so its orbital and total
  moments here are unreliable
Magnetization: |M| = 0.0000 μB,  M = (+0.0000, +0.0000, +0.0000) μB
E sigma→0 (E₀):  -303492.398018 eV
--- Hubbard shell moments (per corrected site; Tr N in electrons; μ in μ_B) ---
  shell 0 (Cr): Tr N=4.3518  μ_S=(-0.0001, -0.0001, -0.0001)  μ_L=(-0.0001, +0.0000, +0.0000)  μ=(-0.0002, -0.0001, -0.0000)
  shell 1 (Cr): Tr N=4.3532  μ_S=(-0.0003, +0.0000, -0.0002)  μ_L=(-0.0001, -0.0000, +0.0001)  μ=(-0.0004, -0.0000, -0.0001)
  shell 2 (Cr): Tr N=4.3524  μ_S=(+0.0002, -0.0000, +0.0002)  μ_L=(+0.0000, +0.0001, +0.0000)  μ=(+0.0002, +0.0001, +0.0002)
  shell 3 (Cr): Tr N=4.3505  μ_S=(-0.0002, +0.0001, -0.0002)  μ_L=(-0.0001, -0.0001, +0.0000)  μ=(-0.0002, +0.0001, -0.0001)
  shell 4 (Ir): Tr N=7.2730  μ_S=(-0.5749, -0.0508, -0.4717)  μ_L=(-0.2184, -0.0270, -0.2422)  μ=(-0.7933, -0.0777, -0.7139)
  (the other shells' lines are left out)



Our DFT code, high-frequency dielectric tensor by linear response in HSE06, polymorph S8, and the hybrid's share of exact exchange
  6.751   -0.014    0.003
 -0.014    2.523    0.002
  0.003    0.002    2.707
3 / trace = 3 / 11.981 = 0.25
Our DFT code warned that the k-mesh looks too coarse for this response.


The lowest order's own cell after that relaxation, and its moments over 0.3 μB, polymorph S8
a =  -0.0652   9.5407   0.0184  (Å; length 9.541)
b = -10.7279   0.0746   0.0294  (Å; length 10.728)
c =   3.7805  -4.7561  20.9393  (Å; length 21.803)
element  fractional position   moment (μB)
Ir       0.1302 0.6168 0.7464  -0.47
Ir       0.1215 0.3421 0.7538  -0.47
Ir       0.6196 0.6187 0.7519  +0.47
Ir       0.6315 0.3402 0.7482  +0.47
Ir       0.3759 0.2521 0.2526  +0.48
Ir       0.3767 0.9737 0.2473  +0.45
Ir       0.8696 0.2502 0.2460  -0.50
Ir       0.8691 0.9754 0.2516  -0.44
Ir       0.6302 0.1168 0.7464  +0.47
Ir       0.6215 0.8421 0.7538  +0.47
Ir       0.1196 0.1187 0.7519  -0.47
Ir       0.1315 0.8402 0.7482  -0.47
Ir       0.8759 0.7521 0.2526  -0.48
Ir       0.8767 0.4737 0.2473  -0.45
Ir       0.3696 0.7502 0.2460  +0.50
Ir       0.3691 0.4754 0.2516  +0.44

Starting structure, polymorph S9, as r²SCAN+rVV10 relaxed it
atoms  volume (Å³ an atom)
30     18.138

Our DFT code, linear response in r²SCAN+U, polymorph S9, in a first state, with U in = Cr 4.0 eV, Ir 4.0 eV, cell repeated 2×1×1
Crystal: 60 atoms, lattice volume = 1088.274 Å³
Cr (atom 24 and its equivalents): n₀ = 4.3725, χ₀ = -0.5737 eV⁻¹, χ = -0.1398 eV⁻¹, U = 5.410 eV
Ir (atom 26 and its equivalents): n₀ = 7.3204, χ₀ = -0.4157 eV⁻¹, χ = -0.1666 eV⁻¹, U = 3.529 eV

Our DFT code, linear response in r²SCAN+U, polymorph S9, in the lowest state of the search below, with U in = Cr 5.41 eV, Ir 3.53 eV, cell repeated 2×1×1
Crystal: 60 atoms, lattice volume = 1088.274 Å³
Cr (atom 24 and its equivalents): n₀ = 4.3580, χ₀ = -0.5736 eV⁻¹, χ = -0.1400 eV⁻¹, U = 5.398 eV
Ir (atom 26 and its equivalents): n₀ = 7.3644, χ₀ = -0.5641 eV⁻¹, χ = -0.1765 eV⁻¹, U = 3.812 eV

U by element, polymorph S9. The U used comes from the state before the last search, as the mean over that element's sites, and the last column is how far it moves when recalculated in that search's lowest state
element  U used (eV)  from             change (eV)
Cr       5.41         linear response  -0.01
Ir       3.53         linear response  0.28

Occupation-matrix control in r²SCAN+U, polymorph S9, Cr with 2 electrons: 12 of 12 starts converged, and the lowest 12 end within 1 meV an ion of each other
above lowest (eV an ion)  gap (eV)  moments (μB)
0.0000                    0.52      O |m| 0.00 to 0.24 Cr +0.00,+0.00 Ir |m| 0.39 to 0.39

Occupation-matrix control in r²SCAN+U, polymorph S9, Ir with 5 electrons: 5 of 5 starts converged, and the lowest 5 end within 1 meV an ion of each other
above lowest (eV an ion)  gap (eV)  moments (μB)
0.0000                    0.51      O |m| 0.00 to 0.24 Cr -0.00,-0.00 Ir |m| 0.39 to 0.39

U-ramping in r²SCAN+U, polymorph S9
share of U  E (eV)        gap (eV)
0           -76002.92628  0.0
0.1         -76000.42076  0.0
0.2         -75997.92127  0.0
0.4         -75992.94061  0.0
0.6         -75988.06854  0.278
0.8         -75983.19823  0.363
1           -75978.35717  0.513

The routes to the ground state at that U, polymorph S9. Each is named for its start, which the run is free to leave. The fillings tried have the nominal charge's count of electrons, or one within an electron of it. Where none of them beat the state that the search began with, an element's lowest filling is that state's
route                          E (eV)        gap (eV)  moments (μB)
lowest of all                  -75978.35718  0.516     O |m| 0.00 to 0.24 Cr -0.00,-0.00 Ir +0.39,+0.39,+0.39,+0.39
each element's lowest filling  -75978.35717  0.519     O |m| 0.00 to 0.24 Cr -0.00,-0.00 Ir +0.39,+0.39,+0.39,+0.39
Our code's search              -75978.35718  0.516     O |m| 0.00 to 0.24 Cr -0.00,-0.00 Ir +0.39,+0.39,+0.39,+0.39
U-ramping                      -75978.35717  0.513     O |m| 0.00 to 0.24 Cr -0.00,-0.00 Ir +0.39,+0.39,+0.39,+0.39

The state that goes on, after relaxation of the cell and atoms in r²SCAN+U+D4, polymorph S9
state                      atoms  volume (Å³ an atom)  space group  E (eV)        gap (eV)  moments (μB)
filling 1 (stopped short)  30     18.138               P1           -75979.99676  0.398     O |m| 0.00 to 0.24 Cr -0.00,-0.00 Ir +0.41,+0.46,+0.43,+0.31

The primitive cell to which the supercells and wavevectors below refer, and its spins, polymorph S9
a =   5.3990   0.0000  -0.0104  (Å; length 5.399)
b =   0.0000   9.6674   0.0000  (Å; length 9.667)
c =  -0.2236   0.0000  10.4256  (Å; length 10.428)
element  fractional position   moment (μB)
Ir       0.7216 0.5020 0.5011  +0.41
Ir       0.2794 0.0024 0.4963  +0.46
Ir       0.2806 0.5000 0.4989  +0.43
Ir       0.7219 0.9969 0.5032  +0.31


The order that is called the lowest from here on, polymorph S9
uuduuddddduu (sizes changed) in 101/012/003
By total energy a primitive cell, a run in another supercell lies below it, because the two supercells' parallel starts differ by more than its lead over that run. That can come from their k-meshes, or from a parallel start trapped in a higher state, which would flatter its supercell's orders, so this order may not be the lowest.





No Monte Carlo for polymorph S9, as the fit doesn't determine the couplings: it misses an order that is left out by over two fifths of the rms energy
range of the orders' energies, a spin, over k_B (K): 1.39e+03

The lowest order after its own relaxation in r²SCAN+U+D4, polymorph S9. A supercell has its own k-mesh, so this energy doesn't compare with the primitive cell's
state         atoms  volume (Å³ an atom)  space group  E (eV)         gap (eV)  moments (μB)
lowest order  90     18.425               P2_1/m       -227942.25385  1.615     O |m| 0.00 to 0.17 Cr +0.00,-0.00,+0.00,-0.00,-0.00,+0.00 Ir |m| 0.58 to 0.60



Our DFT code, the lowest of the runs with spin–orbit coupling, polymorph S9. Fully relativistic potentials give this energy a zero of its own.
  R²SCAN+U gives a shell that isn't half full too little orbital moment, in an f shell by several times, so its orbital and total
  moments here are unreliable
Magnetization: |M| = 0.0002 μB,  M = (-0.0000, -0.0001, -0.0000) μB
E sigma→0 (E₀):  -227620.312661 eV
--- Hubbard shell moments (per corrected site; Tr N in electrons; μ in μ_B) ---
  shell 0 (Cr): Tr N=4.3564  μ_S=(-0.0000, -0.0001, -0.0000)  μ_L=(-0.0001, -0.0001, -0.0000)  μ=(-0.0001, -0.0002, -0.0000)
  shell 1 (Cr): Tr N=4.3563  μ_S=(-0.0005, -0.0000, +0.0006)  μ_L=(-0.0000, -0.0000, +0.0000)  μ=(-0.0005, -0.0001, +0.0006)
  shell 2 (Ir): Tr N=7.2731  μ_S=(+0.5398, -0.0210, -0.6758)  μ_L=(+0.2644, -0.0119, -0.2196)  μ=(+0.8042, -0.0329, -0.8955)
  shell 3 (Ir): Tr N=7.2723  μ_S=(+0.5576, -0.0203, -0.6924)  μ_L=(+0.2645, +0.0055, -0.2469)  μ=(+0.8222, -0.0148, -0.9392)
  shell 4 (Ir): Tr N=7.2715  μ_S=(-0.5582, +0.0219, +0.6908)  μ_L=(-0.2616, +0.0135, +0.2507)  μ=(-0.8198, +0.0354, +0.9415)
  (the other shells' lines are left out)

Our DFT code, high-frequency dielectric tensor by linear response in HSE06, polymorph S9, and the hybrid's share of exact exchange
  5.823    0.010    0.254
  0.010    2.512   -0.001
  0.254   -0.001    2.716
3 / trace = 3 / 11.051 = 0.271
Our DFT code warned that the k-mesh looks too coarse for this response.

On the structure relaxed in r2SCAN+EpsX+D4, polymorph S9 (90 atoms, P2_1/m, 18.073 Å³ an atom). The gaps are between the points of a coarse k-mesh, and so are upper limits
method and order                E (eV)         gap (eV)  net moment (μB)  moments (μB)
r2SCAN+EpsX+D4, lowest order    -227915.89726  3.167     0.0              O |m| 0.00 to 0.20 Cr +0.00,+0.00,-0.00,-0.00,-0.00,+0.00 Ir |m| 0.49 to 0.52
r2SCAN+EpsX+D4, parallel spins  -227915.00134  2.416     12.0             O |m| 0.00 to 0.21 Cr -0.00,-0.00,-0.00,-0.00,-0.00,-0.00 Ir |m| 0.44 to 0.44
HSE06+D4, lowest order          -227670.48007  1.768     0.0              O |m| 0.00 to 0.19 Cr +0.00,+0.00,-0.00,-0.00,-0.00,+0.00 Ir |m| 0.40 to 0.45

The lowest order's own cell after that relaxation, and its moments over 0.3 μB, polymorph S9
a =  -5.4005  -9.6133   0.0753  (Å; length 11.027)
b =   5.0483   0.0024  10.3795  (Å; length 11.542)
c = -10.7924   9.6085   0.1531  (Å; length 14.451)
element  fractional position   moment (μB)
Ir       0.2579 0.5022 0.7598  +0.49
Ir       0.7391 0.4974 0.7411  +0.52
Ir       0.4082 0.4974 0.9064  -0.52
Ir       0.9271 0.5022 0.9255  +0.52
Ir       0.9247 0.5021 0.4268  +0.52
Ir       0.4057 0.4973 0.4076  -0.52
Ir       0.0750 0.4973 0.5734  -0.49
Ir       0.5937 0.5022 0.5920  -0.52
Ir       0.5913 0.5022 0.0932  -0.52
Ir       0.0725 0.4973 0.0746  -0.49
Ir       0.7415 0.4973 0.2400  +0.52
Ir       0.2603 0.5022 0.2585  +0.49
